# A search for the first reaction for F3-1: Ba5MgZnFeAgBr18

Its self-consistent runs, the preliminary ones and those for corrections included. Energies and band edges depend on the cutoff and k-points, and different programs and functionals share no zero
| Program | Functional | Cutoff (eV) | Cell | Å³/atom | k-points | Energy (eV) | Pressure (GPa) | Largest force (eV/Å) |
| --- | --- | --- | --- | --- | --- | --- | --- | --- |
| VASP | r2scan+rvv10 (spin) | 500 | Ag1Br1 | 24.320 | 10 | −32.67743 |  | 0.0000 |
| VASP | r2scan+rvv10 | 600 | Ag1Br1 | 23.739 | 8 | −32.68647 | 0.016 | 0.0000 |
| VASP | r2scan+rvv10 | 600 | Ag1Br1 | 23.739 | 22 | −32.70513 | −0.200 | 0.0000 |
| VASP | r2scan+rvv10 (spin) | 500 | Ba4Br8 | 34.482 | 6 | −244.60674 |  | 0.0300 |
| VASP | r2scan+rvv10 | 600 | Ba4Br8 | 33.643 | 6 | −244.63729 | 0.013 | 0.0059 |
| VASP | r2scan+rvv10 | 600 | Ba4Br8 | 33.643 | 16 | −244.64337 | 0.022 | 0.0074 |
| VASP | r2scan+rvv10 (spin) | 500 | Fe2Br6 | 29.284 | 5 | −114.13127 |  | 0.0897 |
| VASP | r2scan+rvv10 (spin) | 600 | Fe2Br6 | 27.336 | 4 | −114.30787 | 0.033 | 0.0112 |
| VASP | r2scan+rvv10 | 500 | Fe2Br6 | 27.336 | 5 | −110.55120 |  | 1.2291 |
| VASP | r2scan+rvv10 (spin) | 500 | Fe2Br6 | 27.336 | 5 | −114.18031 |  | 0.0159 |
| VASP | r2scan+rvv10 (spin) | 500 | Fe2Br6 | 27.336 | 5 | −114.19034 |  | 0.0582 |
| VASP | r2scan+rvv10 (spin) | 500 | Fe4Br12 | 27.336 | 4 | −228.40756 |  | 0.0180 |
| VASP | r2scan+rvv10 (spin) | 500 | Fe2Br6 | 27.336 | 8 | −114.18069 |  | 0.0163 |
| VASP | r2scan+rvv10 (spin) | 500 | Fe4Br12 | 27.336 | 4 | −228.37767 |  | 0.0575 |
| VASP | r2scan+rvv10 (spin) | 600 | Fe2Br6 | 27.336 | 19 | −114.31915 | −0.231 | 0.0645 |
| VASP | r2scan+rvv10 (spin) | 600 | Fe4Br12 | 27.336 | 10 | −228.66638 | −0.022 | 0.0185 |
| VASP | r2scan+rvv10 (spin) | 500 | Mg1Br2 | 27.920 | 12 | −35.28991 |  | 0.0003 |
| VASP | r2scan+rvv10 | 600 | Mg1Br2 | 26.528 | 9 | −35.29247 | −0.004 | 0.0008 |
| VASP | r2scan+rvv10 | 600 | Mg1Br2 | 26.528 | 38 | −35.30372 | −0.064 | 0.0058 |
| VASP | r2scan+rvv10 (spin) | 500 | Zn16Br32 | 32.265 | 3 | −602.11630 |  | 0.0382 |
| VASP | r2scan+rvv10 | 600 | Zn16Br32 | 28.784 | 3 | −602.57781 | 0.052 | 0.0067 |
| VASP | r2scan+rvv10 | 600 | Zn16Br32 | 28.818 | 3 | −602.57747 | 0.032 | 0.0030 |
| VASP | r2scan+rvv10 | 600 | Zn16Br32 | 28.818 | 5 | −602.65226 | 0.003 | 0.0087 |
| VASP | r2scan+rvv10 (spin) | 500 | Fe2Ag2Br8 | 33.514 | 6 | −179.39764 |  | 0.0682 |
| VASP | r2scan+rvv10 (spin) | 600 | Fe2Ag2Br8 | 31.454 | 4 | −179.61576 | 0.017 | 0.0034 |
| VASP | r2scan+rvv10 | 500 | Fe2Ag2Br8 | 31.454 | 6 | −173.67468 |  | 0.7981 |
| VASP | r2scan+rvv10 (spin) | 500 | Fe2Ag2Br8 | 31.454 | 6 | −179.46802 |  | 0.0121 |
| VASP | r2scan+rvv10 (spin) | 500 | Fe2Ag2Br8 | 31.454 | 6 | −179.49005 |  | 0.0080 |
| VASP | r2scan+rvv10 (spin) | 500 | Fe4Ag4Br16 | 31.454 | 5 | −358.97659 |  | 0.0110 |
| VASP | r2scan+rvv10 (spin) | 500 | Fe2Ag2Br8 | 31.454 | 6 | −179.46428 |  | 0.0121 |
| VASP | r2scan+rvv10 (spin) | 600 | Fe2Ag2Br8 | 31.454 | 12 | −179.66519 | −0.108 | 0.0111 |
| VASP | r2scan+rvv10 (spin) | 500 | Ba4Zn4Br16 | 33.444 | 5 | −395.18723 |  | 0.0724 |
| VASP | r2scan+rvv10 | 600 | Ba4Zn4Br16 | 32.466 | 5 | −395.26262 | 0.011 | 0.0147 |
| VASP | r2scan+rvv10 | 600 | Ba4Zn4Br16 | 32.466 | 12 | −395.26318 | 0.044 | 0.0153 |
| VASP | r2scan+rvv10 | 600 | O1H2 | 650.000 | 1 | −15.06425 | −0.002 | 0.0013 |
| VASP | r2scan+rvv10 | 600 | O1H2 | 650.000 | 1 | −15.06426 | −0.002 | 0.0012 |
| VASP | r2scan+rvv10 (spin) | 500 | H24O12 | 7.553 | 6 | −189.25167 |  | 0.1471 |
| VASP | r2scan+rvv10 | 600 | H24O12 | 7.623 | 6 | −189.36404 | 0.038 | 0.0118 |
| VASP | r2scan+rvv10 | 600 | H24O12 | 7.623 | 16 | −189.36405 | −0.232 | 0.0119 |
| VASP | r2scan+rvv10 (spin) | 500 | H24O12 | 7.799 | 6 | −189.14530 |  | 0.1302 |
| VASP | r2scan+rvv10 | 600 | H24O12 | 7.701 | 6 | −189.29033 | 0.054 | 0.0072 |
| VASP | r2scan+rvv10 | 600 | H24O12 | 7.701 | 18 | −189.29000 | −0.189 | 0.0077 |
| VASP | r2scan+rvv10 (spin) | 500 | H8O4 | 6.227 | 12 | −63.04217 |  | 0.1829 |
| VASP | r2scan+rvv10 | 600 | H8O4 | 6.064 | 12 | −63.09340 | 0.126 | 0.0226 |
| VASP | r2scan+rvv10 | 600 | H8O4 | 6.064 | 40 | −63.09294 | −0.169 | 0.0225 |
| VASP | r2scan+rvv10 (spin) | 500 | Mg4H8Br8O4 | 18.161 | 8 | −205.39303 |  | 0.1464 |
| VASP | r2scan+rvv10 | 600 | Mg4H8Br8O4 | 17.238 | 6 | −205.51723 | −0.058 | 0.0272 |
| VASP | r2scan+rvv10 | 600 | Mg4H8Br8O4 | 17.238 | 18 | −205.53506 | −0.113 | 0.0260 |
| VASP | r2scan+rvv10 (spin) | 500 | Br2H4Mg1O2 | 15.227 | 14 | −67.33026 |  | 0.2196 |
| VASP | r2scan+rvv10 | 600 | Br2H4Mg1O2 | 13.957 | 11 | −67.40183 | 0.032 | 0.0100 |
| VASP | r2scan+rvv10 | 600 | Br2H4Mg1O2 | 13.969 | 11 | −67.40185 | −0.035 | 0.0079 |
| VASP | r2scan+rvv10 | 600 | Br2H4Mg1O2 | 13.969 | 51 | −67.40542 | −0.088 | 0.0076 |
| VASP | r2scan+rvv10 (spin) | 500 | Ag5Br6 | 25.247 | 10 | −176.70958 |  | 0.0369 |
| VASP | r2scan+rvv10 | 600 | Ag5Br6 | 24.564 | 12 | −176.87968 | −0.010 | 0.0136 |
| VASP | r2scan+rvv10 (spin) | 500 | Ag5Br6 | 24.564 | 22 | −176.72964 |  | 0.0163 |
| VASP | r2scan+rvv10 | 500 | Ag5Br6 | 24.564 | 22 | −176.72964 |  | 0.0157 |
| VASP | r2scan+rvv10 (spin) | 500 | Ag5Br6 | 24.564 | 22 | −176.72964 |  | 0.0164 |
| VASP | r2scan+rvv10 (spin) | 500 | Ag5Br6 | 24.564 | 22 | −176.72964 |  | 0.0162 |
| VASP | r2scan+rvv10 (spin) | 500 | Ag5Br6 | 24.564 | 22 | −176.72964 |  | 0.0165 |
| VASP | r2scan+rvv10 (spin) | 500 | Ag5Br6 | 24.564 | 22 | −176.72963 |  | 0.0162 |
| VASP | r2scan+rvv10 | 600 | Ag5Br6 | 24.564 | 63 | −176.83128 | 0.080 | 0.0183 |
| VASP | r2scan+rvv10 (spin) | 500 | Fe6Br18 | 28.708 | 3 | −342.37186 |  | 0.1854 |
| VASP | r2scan+rvv10 (spin) | 600 | Fe6Br18 | 27.447 | 3 | −342.89350 | 0.038 | 0.0124 |
| VASP | r2scan+rvv10 (spin) | 600 | Fe6Br18 | 27.447 | 14 | −342.90688 | 0.043 | 0.0099 |
| VASP | r2scan+rvv10 | 500 | Fe6Br18 | 27.447 | 4 | −331.65154 |  | 1.2220 |
| VASP | r2scan+rvv10 (spin) | 500 | Fe6Br18 | 27.447 | 4 | −342.51624 |  | 0.0142 |
| VASP | r2scan+rvv10 (spin) | 500 | Fe6Br18 | 27.447 | 4 | −342.53524 |  | 0.0625 |
| VASP | r2scan+rvv10 (spin) | 500 | Fe6Br18 | 27.447 | 4 | −342.56297 |  | 0.0211 |
| VASP | r2scan+rvv10 (spin) | 500 | Fe6Br18 | 27.447 | 4 | −342.54149 |  | 0.0641 |
| VASP | r2scan+rvv10 (spin) | 500 | Fe6Br18 | 27.447 | 4 | −342.53976 |  | 0.0651 |
| VASP | r2scan+rvv10 (spin) | 600 | Fe6Br18 | 27.447 | 9 | −342.95370 | −0.021 | 0.0207 |
| VASP | r2scan+rvv10 (spin) | 500 | Br8Fe3 | 34.688 | 8 | −157.32634 |  | 0.1524 |
| VASP | r2scan+rvv10 (spin) | 600 | Br8Fe3 | 29.416 | 8 | −157.75137 | −0.007 | 0.0177 |
| VASP | r2scan+rvv10 (spin) | 600 | Br8Fe3 | 29.350 | 8 | −157.75133 | 0.002 | 0.0019 |
| VASP | r2scan+rvv10 (spin) | 600 | Br8Fe3 | 29.350 | 24 | −157.75188 | 0.043 | 0.0027 |
| VASP | r2scan+rvv10 | 500 | Br8Fe3 | 29.350 | 12 | −150.27587 |  | 1.3241 |
| VASP | r2scan+rvv10 (spin) | 500 | Br8Fe3 | 29.350 | 12 | −157.55457 |  | 0.0073 |
| VASP | r2scan+rvv10 (spin) | 500 | Br8Fe3 | 29.350 | 12 | −157.45117 |  | 0.1721 |
| VASP | r2scan+rvv10 (spin) | 500 | Br16Fe6 | 29.350 | 8 | −315.32884 |  | 0.1543 |
| VASP | r2scan+rvv10 (spin) | 500 | Br8Fe3 | 29.350 | 13 | −157.55492 |  | 0.0063 |
| VASP | r2scan+rvv10 (spin) | 500 | Br8Fe3 | 29.350 | 12 | −157.53054 |  | 0.4487 |
| VASP | r2scan+rvv10 (spin) | 500 | Br16Fe6 | 29.350 | 6 | −315.36697 |  | 0.1523 |
| VASP | r2scan+rvv10 (spin) | 500 | Br16Fe6 | 29.350 | 6 | −314.87194 |  | 0.1423 |
| VASP | r2scan+rvv10 (spin) | 600 | Br16Fe6 | 29.028 | 4 | −315.77400 | 0.020 | 0.0172 |
| VASP | r2scan+rvv10 (spin) | 600 | Br16Fe6 | 29.083 | 6 | −315.78275 | −0.030 | 0.0033 |
| VASP | r2scan+rvv10 (spin) | 600 | Br16Fe6 | 29.083 | 13 | −315.78289 | 0.036 | 0.0035 |
| VASP | r2scan+rvv10 (spin) | 500 | Br8Fe3 | 34.688 | 13 | −157.32563 |  | 0.1520 |
| VASP | r2scan+rvv10 (spin) | 500 | Br8Fe3 | 34.688 | 13 | −157.25616 |  | 0.1159 |
| VASP | r2scan+rvv10 (spin) | 500 | Br16Fe6 | 34.688 | 8 | −314.86431 |  | 0.1633 |
| VASP | r2scan+rvv10 (spin) | 500 | Mg2H16Br4O8 | 12.431 | 9 | −198.59756 |  | 0.2348 |
| VASP | r2scan+rvv10 | 600 | Mg2H16Br4O8 | 11.494 | 6 | −198.77903 | 0.004 | 0.0161 |
| VASP | r2scan+rvv10 | 600 | Mg2H16Br4O8 | 11.478 | 6 | −198.78004 | 0.001 | 0.0032 |
| VASP | r2scan+rvv10 | 600 | Mg2H16Br4O8 | 11.478 | 22 | −198.78149 | −0.096 | 0.0030 |
| VASP | r2scan+rvv10 (spin) | 500 | Ag2Br2 | 24.278 | 22 | −65.35922 |  | 0.0236 |
| VASP | r2scan+rvv10 | 600 | Ag2Br2 | 23.610 | 14 | −65.40734 | 0.035 | 0.0174 |
| VASP | r2scan+rvv10 | 600 | Ag2Br2 | 23.610 | 67 | −65.41058 | 0.064 | 0.0176 |
| VASP | r2scan+rvv10 (spin) | 500 | Br8Fe2Mg1 | 36.445 | 8 | −148.95344 |  | 0.0665 |
| VASP | r2scan+rvv10 (spin) | 600 | Br8Fe2Mg1 | 30.485 | 5 | −149.33562 | 0.053 | 0.0206 |
| VASP | r2scan+rvv10 (spin) | 600 | Br8Fe2Mg1 | 30.555 | 6 | −149.33577 | −0.003 | 0.0071 |
| VASP | r2scan+rvv10 | 500 | Br8Fe2Mg1 | 30.555 | 8 | −143.52426 |  | 0.8699 |
| VASP | r2scan+rvv10 (spin) | 500 | Br8Fe2Mg1 | 30.555 | 8 | −149.21024 |  | 0.0143 |
| VASP | r2scan+rvv10 (spin) | 500 | Br8Fe2Mg1 | 30.555 | 8 | −149.24581 |  | 0.0211 |
| VASP | r2scan+rvv10 (spin) | 500 | Br16Fe4Mg2 | 30.555 | 7 | −298.48272 |  | 0.0270 |
| VASP | r2scan+rvv10 (spin) | 500 | Br8Fe2Mg1 | 30.555 | 11 | −149.21005 |  | 0.0128 |
| VASP | r2scan+rvv10 (spin) | 500 | Br16Fe4Mg2 | 30.555 | 4 | −298.43564 |  | 0.0176 |
| VASP | r2scan+rvv10 (spin) | 500 | Br16Fe4Mg2 | 30.555 | 7 | −298.47420 |  | 0.0171 |
| VASP | r2scan+rvv10 (spin) | 600 | Br8Fe2Mg1 | 30.555 | 23 | −149.38417 | −0.108 | 0.0185 |
| VASP | r2scan+rvv10 (spin) | 500 | Br8Fe2Mg1 | 36.445 | 13 | −148.95407 |  | 0.0655 |
| VASP | r2scan+rvv10 (spin) | 500 | Br8Fe2Mg1 | 36.445 | 13 | −148.97615 |  | 0.0641 |
| VASP | r2scan+rvv10 (spin) | 500 | Br16Fe4Mg2 | 36.445 | 9 | −297.94387 |  | 0.0634 |
| VASP | r2scan+rvv10 (spin) | 500 | Br8Fe2Mg1 | 36.445 | 18 | −148.95404 |  | 0.0656 |
| VASP | r2scan+rvv10 (spin) | 500 | Mg1Zn2H12Br6O6 | 16.712 | 6 | −206.30882 |  | 0.1387 |
| VASP | r2scan+rvv10 | 600 | Mg1Zn2H12Br6O6 | 15.121 | 5 | −206.58615 | 0.021 | 0.0073 |
| VASP | r2scan+rvv10 | 600 | Mg1Zn2H12Br6O6 | 15.136 | 5 | −206.58653 | −0.011 | 0.0053 |
| VASP | r2scan+rvv10 | 600 | Mg1Zn2H12Br6O6 | 15.136 | 12 | −206.60272 | −0.080 | 0.0167 |
